# Searches of neighbouring compositions: CaTi2V4O15

DFT here is VASP in r²SCAN+rVV10. “The potential” is a learned interatomic potential.

CaV4O11, as DFT relaxed it:
C2/m; a 9.692, b 3.600, c 13.039, α 90.0, β 108.3, γ 90.0
Ca 2a 0.000 0.000 0.000
V 4i 0.866 0.500 0.186
V 4i 0.963 0.000 0.624
O 4i 0.098 0.500 0.932
O 4i 0.082 0.000 0.778
O 4i 0.707 0.500 0.398
O 4i 0.013 0.500 0.659
O 2c 0.000 0.000 0.500
O 4i 0.692 0.500 0.159
Ca has 6 O at 2.31–2.33 Å.

The relaxation of CaV4O11 on the coarser k-mesh, printed by the script:
step   energy/eV  volume/Å³  force/(eV/Å)  pressure/GPa  cycles
   1  -181.22859    220.145        0.5207        -1.334      12
   2  -181.22145    215.767        0.5499        -1.109      13
   3  -181.24492     214.65        0.0882          0.28      13
   4  -181.24867    215.424        0.0724         0.426      13
   5  -181.25074    216.375        0.0346        -0.074      13
   6  -181.25084    215.997        0.0045         0.003      13

VASP's OSZICAR for CaV4O11, on the final 7×5×2 k-mesh:
       N       E                     dE             d eps       ncg     rms          rms(c)
DAV:   1    -0.182594331811E+03   -0.18259E+03   -0.47950E+00 11144   0.443E+01    0.879E+00
DAV:   2    -0.183102958449E+03   -0.50863E+00   -0.52764E+00 11464   0.629E+01    0.124E+01
DAV:   3    -0.181249955505E+03    0.18530E+01   -0.14384E+00 11352   0.432E+01    0.127E+00
DAV:   4    -0.181258228829E+03   -0.82733E-02   -0.32343E-01 12168   0.489E+00    0.979E-01
DAV:   5    -0.181250441199E+03    0.77876E-02   -0.26760E-02 11632   0.329E+00    0.456E-01
DAV:   6    -0.181251499165E+03   -0.10580E-02   -0.70550E-03 11928   0.104E+00    0.374E-01
DAV:   7    -0.181250226539E+03    0.12726E-02   -0.13806E-03 11368   0.981E-01    0.153E-01
DAV:   8    -0.181250192323E+03    0.34216E-04   -0.38761E-04 11144   0.328E-01    0.985E-02
DAV:   9    -0.181250203939E+03   -0.11616E-04   -0.49160E-05  9856   0.132E-01    0.836E-02
DAV:  10    -0.181250164588E+03    0.39351E-04   -0.35434E-05  8448   0.109E-01    0.540E-02
DAV:  11    -0.181250147203E+03    0.17385E-04   -0.22923E-05  6592   0.739E-02    0.300E-02
DAV:  12    -0.181250143411E+03    0.37923E-05   -0.43667E-05  8088   0.661E-02
   1 F= -.18125014E+03 E0= -.18125014E+03  d E =-.236348E-38

TiV2O7, as DFT relaxed it:
P-1; a 5.493, b 6.623, c 7.713, α 84.7, β 89.3, γ 77.7
Ti 2i 0.831 0.690 0.381
V 2i 0.308 0.763 0.664
V 2i 0.305 0.795 0.107
O 2i 0.231 0.041 0.108
O 2i 0.586 0.706 0.223
O 2i 0.084 0.688 0.220
O 2i 0.794 0.984 0.398
O 2i 0.899 0.377 0.419
O 2i 0.666 0.281 0.111
O 2i 0.413 0.313 0.422
Ti has 6 O at 1.81–2.11 Å; V has 4 O at 1.59–1.79 Å.

The relaxation of TiV2O7 on the coarser k-mesh, printed by the script:
step   energy/eV  volume/Å³  force/(eV/Å)  pressure/GPa  cycles
   1  -228.97746    274.988        0.5278         -0.95      11
   2  -229.01463     273.06        0.1086        -0.009      13
   3  -229.01296    272.729        0.0829         0.183      12
   4  -229.01798    273.005        0.0334         0.026      14
   5    -229.019    273.052        0.0192         0.007      12

VASP's OSZICAR for TiV2O7, on the final 4×4×3 k-mesh:
       N       E                     dE             d eps       ncg     rms          rms(c)
DAV:   1    -0.229358746246E+03   -0.22936E+03   -0.42582E+00 10047   0.267E+01    0.417E+00
DAV:   2    -0.229217723583E+03    0.14102E+00   -0.15857E+00 10296   0.273E+01    0.393E+00
DAV:   3    -0.229026877993E+03    0.19085E+00   -0.37429E-01 10104   0.154E+01    0.994E-01
DAV:   4    -0.229020489493E+03    0.63885E-02   -0.62222E-02 10256   0.312E+00    0.437E-01
DAV:   5    -0.229022113201E+03   -0.16237E-02   -0.14257E-02 10791   0.108E+00    0.195E-01
DAV:   6    -0.229022281455E+03   -0.16825E-03   -0.18226E-03 10296   0.506E-01    0.911E-02
DAV:   7    -0.229022374521E+03   -0.93066E-04   -0.75606E-04 10131   0.308E-01    0.596E-02
DAV:   8    -0.229022343665E+03    0.30856E-04   -0.14872E-04  9904   0.221E-01    0.234E-02
DAV:   9    -0.229022337797E+03    0.58680E-05   -0.36315E-05  6716   0.857E-02
   1 F= -.22902234E+03 E0= -.22902234E+03  d E =-.423337E-19

Ti2V2O9, as DFT relaxed it:
P-1; a 5.006, b 5.135, c 6.589, α 71.6, β 82.2, γ 80.2
Ti 2i 0.225 0.329 0.667
V 2i 0.757 0.833 0.803
O 1h 0.500 0.500 0.500
O 2i 0.085 0.904 0.210
O 2i 0.440 0.968 0.726
O 2i 0.732 0.627 0.069
O 2i 0.926 0.659 0.620
Ti has 6 O at 1.81–2.11 Å; V has 4 O at 1.65–1.77 Å.

The relaxation of Ti2V2O9 on the coarser k-mesh, printed by the script:
step   energy/eV  volume/Å³  force/(eV/Å)  pressure/GPa  cycles
   1  -151.11439    158.819        0.3578        -0.503      12
   2  -151.10622    155.659        0.3708        -0.107      13
   3  -151.13562    157.397        0.0931         0.293      13
   4  -151.13612    157.714        0.0148        -0.011      13

VASP's OSZICAR for Ti2V2O9, on the final 5×5×4 k-mesh:
       N       E                     dE             d eps       ncg     rms          rms(c)
DAV:   1    -0.151726492261E+03   -0.15173E+03   -0.40177E+00 13192   0.323E+01    0.559E+00
DAV:   2    -0.151674913097E+03    0.51579E-01   -0.26865E+00 12560   0.434E+01    0.627E+00
DAV:   3    -0.151140043580E+03    0.53487E+00   -0.74185E-01 13048   0.282E+01    0.929E-01
DAV:   4    -0.151136458523E+03    0.35851E-02   -0.86988E-02 13168   0.326E+00    0.426E-01
DAV:   5    -0.151136650390E+03   -0.19187E-03   -0.13511E-02 13360   0.184E+00    0.184E-01
DAV:   6    -0.151136702961E+03   -0.52571E-04   -0.21190E-03 13056   0.809E-01    0.642E-02
DAV:   7    -0.151136705557E+03   -0.25965E-05   -0.28735E-04 13584   0.186E-01    0.251E-02
DAV:   8    -0.151136706989E+03   -0.14315E-05   -0.68366E-05 11456   0.782E-02    0.101E-02
DAV:   9    -0.151136705757E+03    0.12320E-05   -0.62406E-06  7560   0.394E-02
   1 F= -.15113671E+03 E0= -.15113671E+03  d E =-.284899E-36

V2O5, as DFT relaxed it:
Pmmn (origin choice 1); a 3.535, b 11.566, c 4.216, α 90.0, β 90.0, γ 90.0
V 4e 0.000 0.148 0.889
O 2a 0.000 0.000 0.994
O 4e 0.000 0.147 0.514
O 4e 0.500 0.181 0.997

The relaxation of V2O5 on the coarser k-mesh, printed by the script:
step   energy/eV  volume/Å³  force/(eV/Å)  pressure/GPa  cycles
   1  -155.85503    175.729        0.9727        -3.795      15
   2  -155.86744    172.226        0.9131        -2.749      12
   3  -155.90783     172.54        0.1342        -0.493      11
   4   -155.9095    172.881        0.0607         0.057      11
   5  -155.90987    172.377        0.0051         0.055      11

VASP's OSZICAR for V2O5, on the final 7×6×2 k-mesh:
       N       E                     dE             d eps       ncg     rms          rms(c)
DAV:   1    -0.158293320659E+03   -0.15829E+03   -0.44968E+00  8780   0.592E+01    0.116E+01
DAV:   2    -0.159084954436E+03   -0.79163E+00   -0.77869E+00  9096   0.842E+01    0.171E+01
DAV:   3    -0.155965302990E+03    0.31197E+01   -0.21821E+00  8944   0.608E+01    0.175E+00
DAV:   4    -0.155945414626E+03    0.19888E-01   -0.48983E-01  8976   0.554E+00    0.153E+00
DAV:   5    -0.155911216288E+03    0.34198E-01   -0.35979E-02  9376   0.473E+00    0.421E-01
DAV:   6    -0.155918951172E+03   -0.77349E-02   -0.24174E-02  9376   0.313E+00    0.796E-01
DAV:   7    -0.155912242012E+03    0.67092E-02   -0.54969E-03  9200   0.227E+00    0.275E-01
DAV:   8    -0.155912257829E+03   -0.15817E-04   -0.10601E-03  8968   0.288E-01    0.193E-01
DAV:   9    -0.155912002742E+03    0.25509E-03   -0.26184E-04  8952   0.332E-01    0.113E-01
DAV:  10    -0.155911957955E+03    0.44787E-04   -0.56697E-05  8016   0.788E-02    0.893E-02
DAV:  11    -0.155911885437E+03    0.72518E-04   -0.10353E-04  8692   0.197E-01    0.266E-02
DAV:  12    -0.155911882150E+03    0.32870E-05   -0.13559E-05  5040   0.464E-02
   1 F= -.15591188E+03 E0= -.15591188E+03  d E =-.622960E-29

Ca2V2O7, as DFT relaxed it:
P-1; a 6.621, b 6.869, c 6.958, α 86.4, β 64.0, γ 83.6
Ca 2i 0.271 0.565 0.267
Ca 2i 0.743 0.842 0.330
V 2i 0.725 0.944 0.845
V 2i 0.194 0.665 0.771
O 2i 0.748 0.778 0.674
O 2i 0.358 0.816 0.576
O 2i 0.341 0.554 0.901
O 2i 0.895 0.123 0.729
O 2i 0.050 0.197 0.059
O 2i 0.467 0.101 0.868
O 2i 0.128 0.491 0.645
Ca has 6 or 7 O at 2.29–2.51 Å; V–V contacts of 2.86 Å.

The relaxation of Ca2V2O7 on the coarser k-mesh, printed by the script:
step   energy/eV  volume/Å³  force/(eV/Å)  pressure/GPa  cycles
   1  -258.00755     291.08        0.5106        -3.012      12
   2  -258.04113    285.282        0.5502        -2.022      14
   3   -258.0616    281.505        0.0791         0.912      13
   4  -258.07277    283.295        0.0424         0.121      15
   5  -258.07246    283.117        0.0188        -0.143      12
   6   -258.0723    282.489        0.0302        -0.023      13

VASP's OSZICAR for Ca2V2O7, on the final 4×4×4 k-mesh:
       N       E                     dE             d eps       ncg     rms          rms(c)
DAV:   1    -0.259410921088E+03   -0.25941E+03   -0.57990E+00 15272   0.390E+01    0.801E+00
DAV:   2    -0.259337644314E+03    0.73277E-01   -0.43050E+00 15368   0.485E+01    0.997E+00
DAV:   3    -0.258080862709E+03    0.12568E+01   -0.11812E+00 15376   0.336E+01    0.170E+00
DAV:   4    -0.258080666639E+03    0.19607E-03   -0.24980E-01 16128   0.455E+00    0.104E+00
DAV:   5    -0.258076754381E+03    0.39123E-02   -0.26347E-02 15344   0.234E+00    0.671E-01
DAV:   6    -0.258075100481E+03    0.16539E-02   -0.87294E-03 15424   0.152E+00    0.401E-01
DAV:   7    -0.258075312203E+03   -0.21172E-03   -0.29807E-03 16184   0.520E-01    0.232E-01
DAV:   8    -0.258074934852E+03    0.37735E-03   -0.97529E-04 15472   0.492E-01    0.103E-01
DAV:   9    -0.258074927566E+03    0.72860E-05   -0.18688E-04 15320   0.144E-01    0.414E-02
DAV:  10    -0.258074927327E+03    0.23979E-06   -0.37530E-05 11128   0.707E-02
   1 F= -.25807493E+03 E0= -.25807493E+03  d E =-.203664E-20

VO3, as DFT relaxed it:
C2/m; a 11.617, b 3.591, c 10.426, α 90.0, β 94.3, γ 90.0
V 4i 0.925 0.000 0.851
V 4i 0.716 0.500 0.849
O 4i 0.888 0.500 0.881
O 4i 0.574 0.500 0.909
O 4i 0.753 0.000 0.889
O 4i 0.927 0.000 0.701
O 4i 0.694 0.500 0.699
O 4i 0.549 0.000 0.524
O–O contacts of 1.21 Å.

The relaxation of VO3 on the coarser k-mesh, printed by the script:
step   energy/eV  volume/Å³  force/(eV/Å)  pressure/GPa  cycles
   1  -166.77257    260.255        1.1827        -3.096       5
   2  -166.79657    255.058        1.1259         -2.84      21
   3  -166.82736    250.007        0.9958         -2.53      22
   4  -166.85887    245.003        0.8268        -2.129      19
   5  -166.88949    239.994        0.7586        -1.603      20
   6  -166.91653    234.903        0.6528        -0.947      23
   7  -166.93776    229.759        0.4351        -0.114      21
   8  -166.94776    224.325         0.403         0.887      16
   9  -166.95292    224.568        0.3427          0.61      22
  10   -166.9611    224.301        0.4253         0.074      14
  11  -166.96757    222.824        0.3645          0.08      20
  12  -166.97307    219.673        0.4556         -0.09      19
  13  -166.97771    220.163        0.1131         0.118      12
  14  -166.97935    219.709        0.1541        -0.067      14
  15  -166.97946    218.316        0.1573         0.097      14
  16   -166.9803    217.751        0.0737         0.202      15
  17   -166.9813     217.15        0.0752         0.127      17
  18  -166.98186    216.416        0.0315        -0.001      15
  19  -166.98196    216.486        0.0278        -0.001      14
  20  -166.98191    217.214        0.0522        -0.134      14
  21  -166.98139    216.486        0.0294        -0.036      49
  22  -166.97484     212.17        0.0428         0.705      16
  23  -166.98136    216.878        0.0068        -0.043      22

VASP's OSZICAR for VO3, on the final 7×4×3 k-mesh:
       N       E                     dE             d eps       ncg     rms          rms(c)
DAV:   1    -0.166980633137E+03   -0.16698E+03   -0.53697E-05 22355   0.105E-01    0.953E-03
DAV:   2    -0.166980630150E+03    0.29878E-05   -0.35310E-06 14055   0.302E-02    0.681E-03
DAV:   3    -0.166980629444E+03    0.70531E-06   -0.11021E-06 13190   0.225E-02    0.294E-03
DAV:   4    -0.166980630310E+03   -0.86577E-06   -0.67962E-07 12330   0.179E-02    0.208E-03
DAV:   5    -0.166980630204E+03    0.10576E-06   -0.67868E-07 10660   0.126E-02
   1 F= -.16698063E+03 E0= -.16698063E+03  d E =-.393163E-15  mag=     2.0000

V3O7, as DFT relaxed it:
C2/c; a 21.820, b 3.649, c 18.151, α 90.0, β 96.4, γ 90.0
V 8f 0.532 0.247 0.445
V 8f 0.805 0.183 0.561
V 8f 0.838 0.254 0.746
V 4e 0.000 0.190 0.750
V 8f 0.831 0.243 0.377
O 8f 0.606 0.255 0.434
O 8f 0.995 0.751 0.359
O 8f 0.671 0.254 0.731
O 8f 0.787 0.254 0.453
O 8f 0.792 0.747 0.166
O 8f 0.818 0.745 0.348
O 8f 0.589 0.249 0.270
O 4e 0.000 0.256 0.250
O 8f 0.693 0.237 0.937
O 8f 0.600 0.257 0.588
O 8f 0.975 0.750 0.525

The relaxation of V3O7 on the coarser k-mesh, printed by the script:
step   energy/eV  volume/Å³  force/(eV/Å)  pressure/GPa  cycles
   1  -679.24173    767.899        1.8345        -7.896      28
   2  -679.56027    754.251        1.8267        -6.997      16
   3  -679.98964    742.361        1.4392        -4.786      13
   4  -680.30008    729.902        0.6033        -2.216      13
   5  -680.38117    717.363        0.0804         0.215      13
   6  -680.38868    718.403         0.062         0.112      13
   7  -680.39017    718.812        0.0344        -0.136      12
   8  -680.39053     718.06        0.0226        -0.039      12

VASP's OSZICAR for V3O7, on the final 7×2×2 k-mesh:
       N       E                     dE             d eps       ncg     rms          rms(c)
DAV:   1     0.143931551533E+05    0.14393E+05   -0.22529E+05 22240   0.221E+03
DAV:   2     0.268901378618E+04   -0.11704E+05   -0.11231E+05 30250   0.136E+03
DAV:   3    -0.256214003871E+03   -0.29452E+04   -0.27180E+04 38360   0.867E+02
DAV:   4    -0.987475591743E+03   -0.73126E+03   -0.69126E+03 39220   0.492E+02
DAV:   5    -0.109760785311E+04   -0.11013E+03   -0.10830E+03 38860   0.207E+02
DAV:   6    -0.111391544457E+04   -0.16308E+02   -0.16047E+02 39160   0.527E+01    0.104E+02
DAV:   7    -0.703635529894E+03    0.41028E+03   -0.23274E+02 35290   0.127E+02    0.576E+01
DAV:   8    -0.715806466211E+03   -0.12171E+02   -0.58631E+02 37130   0.145E+02    0.805E+01
DAV:   9    -0.739351738429E+03   -0.23545E+02   -0.10058E+02 37810   0.473E+01    0.884E+01
DAV:  10    -0.699232381974E+03    0.40119E+02   -0.22293E+01 37910   0.547E+01    0.623E+01
DAV:  11    -0.691974326992E+03    0.72581E+01   -0.67162E+00 37370   0.169E+01    0.578E+01
DAV:  12    -0.712842813648E+03   -0.20868E+02   -0.51024E+01 37320   0.497E+01    0.640E+01
DAV:  13    -0.696087303328E+03    0.16756E+02   -0.27722E+01 37890   0.430E+01    0.498E+01
DAV:  14    -0.691435595617E+03    0.46517E+01   -0.57271E+00 37950   0.141E+01    0.463E+01
DAV:  15    -0.686951702072E+03    0.44839E+01   -0.34504E+00 37280   0.132E+01    0.427E+01
DAV:  16    -0.685635964317E+03    0.13157E+01   -0.17478E+00 37890   0.642E+00    0.404E+01
DAV:  17    -0.684759099479E+03    0.87686E+00   -0.56396E-01 38100   0.464E+00    0.387E+01
DAV:  18    -0.684195136983E+03    0.56396E+00   -0.11642E-01 39190   0.230E+00    0.371E+01
DAV:  19    -0.683721757543E+03    0.47338E+00   -0.68541E-02 38200   0.197E+00    0.352E+01
DAV:  20    -0.683412275098E+03    0.30948E+00   -0.58338E-02 37890   0.151E+00    0.337E+01
DAV:  21    -0.683224862637E+03    0.18741E+00   -0.28493E-02 38560   0.112E+00    0.327E+01
DAV:  22    -0.682776110912E+03    0.44875E+00   -0.10148E-01 37120   0.262E+00    0.303E+01
DAV:  23    -0.682079835025E+03    0.69628E+00   -0.38988E-01 37280   0.516E+00    0.257E+01
DAV:  24    -0.681570419652E+03    0.50942E+00   -0.39838E-01 37840   0.481E+00    0.215E+01
DAV:  25    -0.681339881807E+03    0.23054E+00   -0.16442E-01 37630   0.314E+00    0.185E+01
DAV:  26    -0.681074811893E+03    0.26507E+00   -0.16567E-01 37000   0.340E+00    0.155E+01
DAV:  27    -0.680868327459E+03    0.20648E+00   -0.19053E-01 37560   0.334E+00    0.126E+01
DAV:  28    -0.680581469542E+03    0.28686E+00   -0.46968E-01 37010   0.578E+00    0.738E+00
DAV:  29    -0.680572512885E+03    0.89567E-02   -0.93866E-02 39590   0.166E+00    0.681E+00
DAV:  30    -0.680473753502E+03    0.98759E-01   -0.18818E-01 37020   0.338E+00    0.393E+00
DAV:  31    -0.680441501381E+03    0.32252E-01   -0.15939E-01 38680   0.259E+00    0.148E+00
DAV:  32    -0.680440117884E+03    0.13835E-02   -0.17383E-02 39180   0.709E-01    0.121E+00
DAV:  33    -0.680438167069E+03    0.19508E-02   -0.52577E-03 36770   0.298E-01    0.982E-01
DAV:  34    -0.680433375534E+03    0.47915E-02   -0.13283E-02 37240   0.905E-01    0.191E-01
DAV:  35    -0.680433851414E+03   -0.47588E-03   -0.32471E-03 37870   0.322E-01    0.259E-01
DAV:  36    -0.680433773492E+03    0.77921E-04   -0.86854E-04 33240   0.180E-01    0.138E-01
DAV:  37    -0.680433717146E+03    0.56347E-04   -0.26301E-04 27080   0.945E-02    0.102E-01
DAV:  38    -0.680433659319E+03    0.57827E-04   -0.12635E-04 23270   0.692E-02    0.664E-02
DAV:  39    -0.680433619694E+03    0.39625E-04   -0.16703E-04 25540   0.779E-02    0.295E-02
DAV:  40    -0.680433604964E+03    0.14730E-04   -0.84233E-05 21290   0.495E-02
   1 F= -.68043360E+03 E0= -.68043360E+03  d E =-.103330E-11  mag=     6.0000

Ca3V2O8, as DFT relaxed it:
C2/m; a 9.618, b 5.469, c 6.900, α 90.0, β 115.0, γ 90.0
Ca 4i 0.816 0.000 0.412
Ca 2a 0.000 0.000 0.000
V 4i 0.602 0.000 0.790
O 8j 0.993 0.759 0.701
O 4i 0.682 0.000 0.059
O 4i 0.759 0.500 0.305
Ca has 6 O at 2.22–2.63 Å; V has 4 O at 1.68–1.72 Å.

The relaxation of Ca3V2O8 on the coarser k-mesh, printed by the script:
step   energy/eV  volume/Å³  force/(eV/Å)  pressure/GPa  cycles
   1  -153.44386    167.719        0.3639        -3.175      11
   2  -153.47665    163.413        0.1386        -0.121      12
   3  -153.46634    161.574        0.2045         1.584      12
   4   -153.4881    163.609        0.0287        -0.005      12
   5  -153.48896    163.554        0.0123         0.014      13
   6  -153.47094    163.437        0.2113         0.731      12
   7  -153.48982    163.651        0.0223        -0.015      12
   8  -153.49144    163.876        0.0397         0.018      12
   9  -153.47665      164.6        0.1656          0.57      12
  10  -153.49212    164.021        0.0291         0.023      12
  11  -153.49195    165.032        0.0406         0.095      12
  12  -153.49321    164.411        0.0106        -0.003      12

VASP's OSZICAR for Ca3V2O8, on the final 5×5×4 k-mesh:
       N       E                     dE             d eps       ncg     rms          rms(c)
DAV:   1    -0.153789436516E+03   -0.15379E+03   -0.32527E+00  8304   0.270E+01    0.403E+00
DAV:   2    -0.153785695055E+03    0.37415E-02   -0.13051E+00  8144   0.309E+01    0.435E+00
DAV:   3    -0.153492303526E+03    0.29339E+00   -0.33134E-01  8768   0.181E+01    0.940E-01
DAV:   4    -0.153493997517E+03   -0.16940E-02   -0.38962E-02  8488   0.160E+00    0.637E-01
DAV:   5    -0.153493187554E+03    0.80996E-03   -0.61480E-03  8408   0.101E+00    0.314E-01
DAV:   6    -0.153493198791E+03   -0.11237E-04   -0.10669E-03  8440   0.466E-01    0.816E-02
DAV:   7    -0.153493198409E+03    0.38265E-06   -0.11525E-04  8584   0.153E-01    0.352E-02
DAV:   8    -0.153493195588E+03    0.28204E-05   -0.79898E-06  4880   0.508E-02
   1 F= -.15349320E+03 E0= -.15349320E+03  d E =-.957423E-13

The lowest states of the two searches for CaV2O6, in the potential:
group  atoms  Å³/atom  meV/atom
P-1       18    13.69       0.0
P-1       18    13.68       0.0
C2/m       9    13.80       0.2
C2/m       9    13.80       0.2
P-1       36    13.32       8.5
C2/m       9    12.34       8.6
C2/m       9    12.30       8.6
Aea2      18    11.19      11.0
Aea2      18    11.19      11.0
C2        18    11.96      13.0
R-3       27    12.10      13.8
R-3c      54    12.10      15.0

The lowest of them:
P-1; a 5.354, b 6.958, c 7.313, α 90.0, β 110.2, γ 104.5
Ca 2i 0.470 0.474 0.740
V 2i 0.043 0.831 0.636
V 2i 0.973 0.171 0.869
O 2i 0.033 0.906 0.883
O 2i 0.043 0.119 0.633
O 2i 0.792 0.617 0.592
O 2i 0.336 0.774 0.694
O 2i 0.217 0.388 0.946
O 2i 0.671 0.212 0.774
Ca has 6 O at 2.31–2.36 Å.

The lowest states of the two searches for TiV2O7, in the potential:
group  atoms  Å³/atom  meV/atom
P-1       20    13.75       0.0
P-1       20    13.75       0.0
P21/c     20    12.84       0.4
P21/c     20    12.84       0.4
Cc        20    10.28       5.3
Cc        20    10.28       5.3
C2/c      20    13.04       8.8
C2/c      20    13.04       8.8
C2        10    13.13      11.0
C2        10    13.13      11.0
P1        60    10.32      11.9
P-1       20    15.32      13.4

The lowest of them:
P-1; a 5.517, b 6.627, c 7.748, α 84.7, β 89.2, γ 77.1
Ti 2i 0.838 0.684 0.377
V 2i 0.307 0.764 0.662
V 2i 0.309 0.790 0.104
O 2i 0.228 0.036 0.105
O 2i 0.593 0.706 0.222
O 2i 0.091 0.680 0.217
O 2i 0.802 0.982 0.395
O 2i 0.901 0.377 0.421
O 2i 0.658 0.284 0.113
O 2i 0.417 0.308 0.427
Ti has 6 O at 1.79–2.09 Å; V has 4 O at 1.59–1.79 Å.

The lowest states of the two searches for V2O5, in the potential:
group  atoms  Å³/atom  meV/atom
Pmmn      14    12.63       0.0
Pmmn      14    12.64       0.0
C2/m       7    12.64       2.9
C2/m       7    12.64       2.9
P21/m     14    11.21       7.1
P21/m     14    11.21       7.1
Pm        28    12.61       7.5
Pnma      28    12.60       9.9
Pnma      28    12.60       9.9
Cm        28    12.61      10.7
C2/m      14    12.97      12.0
Cmc21     14    13.01      13.8

The lowest of them:
Pmmn (origin choice 1); a 3.558, b 11.472, c 4.334, α 90.0, β 90.0, γ 90.0
V 4e 0.500 0.351 0.389
O 4e 0.500 0.353 0.024
O 4e 0.500 0.181 0.504
O 2a 0.500 0.500 0.499

The lowest states of the two searches for Ca2V2O7, in the potential:
group  atoms  Å³/atom  meV/atom
P-1       22    12.98       0.0
P-1       22    12.99       0.0
P21/c     22    14.44      12.2
P21/c     22    14.44      12.2
C2/m      11    14.61      13.1
C2/m      11    14.61      13.1
P-1       22    13.54      14.9
P1        22    13.41      15.1
P1        22    13.41      15.1
P-1       22    12.80      15.2
P-1       22    12.80      15.2
P-1       22    13.68      17.0

The lowest of them:
P-1; a 6.646, b 6.894, c 6.996, α 86.1, β 63.8, γ 83.4
Ca 2i 0.768 0.060 0.764
Ca 2i 0.242 0.340 0.826
V 2i 0.225 0.447 0.345
V 2i 0.696 0.166 0.268
O 2i 0.158 0.946 0.602
O 2i 0.605 0.376 0.769
O 2i 0.751 0.717 0.828
O 2i 0.368 0.007 0.859
O 2i 0.859 0.320 0.078
O 2i 0.966 0.603 0.370
O 2i 0.451 0.300 0.439
Ca has 6 or 7 O at 2.30–2.50 Å; V–V contacts of 2.86 Å.

The lowest states of the two searches for CaV4O11, in the potential:
group  atoms  Å³/atom  meV/atom
C2/m      16    13.76       0.0
C2/m      16    13.75       0.0
Aem2      32    13.90       4.9
Cm        16    12.46       9.0
Cm        16    12.47       9.0
Cm        16    14.25       9.0
Cm        16    14.24       9.0
C2/m      16    13.90       9.6
P-1       32    11.57      10.8
P-1       32    11.57      10.8
Cm        16    13.63      12.0
Cm        48    11.59      12.5

The lowest of them:
C2/m; a 9.845, b 3.623, c 13.043, α 90.0, β 108.8, γ 90.0
Ca 2a 0.000 0.000 0.000
V 4i 0.870 0.500 0.185
V 4i 0.965 0.000 0.625
O 4i 0.096 0.500 0.934
O 4i 0.078 0.000 0.780
O 4i 0.702 0.500 0.398
O 4i 0.016 0.500 0.660
O 2c 0.000 0.000 0.500
O 4i 0.697 0.500 0.158
Ca has 6 O at 2.33–2.34 Å.

The lowest states of the two searches for Ti2V2O9, in the potential:
group  atoms  Å³/atom  meV/atom
P-1       13    12.22       0.0
P-1       13    12.21       0.0
P-1       13    12.09       8.3
P-1       13    12.09       8.3
P-1       26    12.24       9.8
C2/m      26    12.59      16.3
C2/m      26    12.59      16.3
P1        52    10.38      16.8
C2/m      13    10.79      17.3
C2/m      13    10.79      17.3
C2/m      13    10.74      17.5
P-1       26    11.05      19.1

The lowest of them:
P-1; a 5.018, b 5.163, c 6.587, α 71.5, β 82.6, γ 79.8
Ti 2i 0.225 0.335 0.664
V 2i 0.758 0.834 0.803
O 1h 0.500 0.500 0.500
O 2i 0.083 0.908 0.211
O 2i 0.442 0.971 0.724
O 2i 0.734 0.629 0.071
O 2i 0.927 0.657 0.618
Ti has 6 O at 1.80–2.08 Å; V has 4 O at 1.64–1.79 Å.
